# More states and competing phases in DFT: Y2V4Cu3O16

DFT here is VASP in r²SCAN+rVV10.

Y3V5Cu3O20, as DFT relaxed it:
P1; a 6.567, b 6.618, c 9.469, α 80.9, β 80.0, γ 77.4
Y 0.521 0.785 0.498
Y 0.047 0.730 0.324
Y 0.175 0.207 0.091
V 0.967 0.724 0.694
V 0.449 0.085 0.750
V 0.944 0.238 0.473
V 0.631 0.099 0.146
V 0.100 0.689 0.004
Cu 0.421 0.382 0.436
Cu 0.576 0.524 0.831
Cu 0.907 0.161 0.827
O 0.941 0.824 0.876
O 0.438 0.118 0.564
O 0.224 0.664 0.649
O 0.966 0.072 0.634
O 0.874 0.503 0.771
O 0.428 0.274 0.221
O 0.031 0.096 0.329
O 0.609 0.241 0.787
O 0.505 0.010 0.039
O 0.370 0.668 0.357
O 0.702 0.409 0.468
O 0.539 0.819 0.769
O 0.838 0.205 0.034
O 0.986 0.539 0.144
O 0.205 0.153 0.843
O 0.114 0.402 0.454
O 0.161 0.862 0.094
O 0.309 0.508 0.941
O 0.852 0.776 0.537
O 0.708 0.905 0.284
Y has 6 to 8 O at 2.11–2.55 Å; V has 4 O at 1.65–1.91 Å; Cu has 4 to 6 O at 1.89–2.25 Å.

The relaxation of Y3V5Cu3O20 on the coarser k-mesh, printed by the script:
step   energy/eV  volume/Å³  force/(eV/Å)  pressure/GPa  cycles
   1  -730.71983    796.879        0.2814        -0.759      23
   2  -730.74833    785.608        0.3335         0.284      15
   3  -730.81485    784.437        0.2146         0.409      15
   4  -730.80645    788.925        0.2238        -0.239      17
   5  -730.83535    787.199        0.1055         0.006      15
   6  -730.82584    786.977        0.1932         0.013      15
   7  -730.84636    786.559        0.0643         0.092      16
   8  -730.84499    786.098        0.1622        -0.038      16
   9  -730.84946    785.881         0.045        -0.015      18
  10  -730.84322    783.223        0.2209         0.316      16
  11  -730.85165    784.978        0.0617         0.155      17
  12  -730.85201    784.139        0.2138          0.14      17
  13  -730.85201    784.139        0.2087         0.146      23
  14  -730.85728    785.575        0.1179        -0.021      16
  15   -730.8626    786.128        0.1072        -0.094      18
  16  -730.86412    785.236         0.043         0.023      17
  17  -730.86532    785.135        0.0334        -0.141      19
  18  -730.86547    784.449        0.0281         0.139      18
  19  -730.86597    784.835        0.0231        -0.021      20

VASP's OSZICAR for Y3V5Cu3O20, on the final 3×3×3 k-mesh:
       N       E                     dE             d eps       ncg     rms          rms(c)
DAV:   1     0.116260440997E+05    0.11626E+05   -0.23879E+05 19770   0.200E+03
DAV:   2     0.169112443461E+04   -0.99349E+04   -0.95175E+04 25875   0.108E+03
DAV:   3    -0.566761914956E+03   -0.22579E+04   -0.20797E+04 35400   0.539E+02
DAV:   4    -0.101355802963E+04   -0.44680E+03   -0.42508E+03 36810   0.315E+02
DAV:   5    -0.108056683339E+04   -0.67009E+02   -0.65537E+02 36960   0.108E+02
DAV:   6    -0.109253554660E+04   -0.11969E+02   -0.11772E+02 36885   0.485E+01    0.128E+02
DAV:   7    -0.747657113968E+03    0.34488E+03   -0.21634E+02 33750   0.108E+02    0.964E+01
DAV:   8    -0.738204690849E+03    0.94524E+01   -0.26007E+02 35715   0.949E+01    0.794E+01
DAV:   9    -0.731192041459E+03    0.70126E+01   -0.57868E+01 33375   0.950E+01    0.698E+01
DAV:  10    -0.730634163022E+03    0.55788E+00   -0.10363E+01 36045   0.260E+01    0.324E+01
DAV:  11    -0.733806492672E+03   -0.31723E+01   -0.58902E+00 35805   0.176E+01    0.197E+01
DAV:  12    -0.730913536429E+03    0.28930E+01   -0.32496E+00 35055   0.252E+01    0.936E+00
DAV:  13    -0.730913248269E+03    0.28816E-03   -0.12876E+00 36555   0.501E+00    0.368E+00
DAV:  14    -0.730861733045E+03    0.51515E-01   -0.21980E-01 35115   0.382E+00    0.188E+00
DAV:  15    -0.730866882014E+03   -0.51490E-02   -0.10179E-01 36765   0.165E+00    0.858E-01
DAV:  16    -0.730867613610E+03   -0.73160E-03   -0.13634E-02 36885   0.843E-01    0.642E-01
DAV:  17    -0.730868111758E+03   -0.49815E-03   -0.87456E-03 35835   0.542E-01    0.395E-01
DAV:  18    -0.730868435519E+03   -0.32376E-03   -0.20731E-03 35415   0.276E-01    0.329E-01
DAV:  19    -0.730868477190E+03   -0.41671E-04   -0.13954E-03 35220   0.202E-01    0.182E-01
DAV:  20    -0.730868317366E+03    0.15982E-03   -0.39957E-04 32535   0.158E-01    0.130E-01
DAV:  21    -0.730868309986E+03    0.73806E-05   -0.18619E-04 24555   0.822E-02    0.107E-01
DAV:  22    -0.730868259878E+03    0.50107E-04   -0.18472E-04 22980   0.120E-01    0.441E-02
DAV:  23    -0.730868273783E+03   -0.13904E-04   -0.12028E-04 22200   0.524E-02
   1 F= -.73086827E+03 E0= -.73086827E+03  d E =-.664221E-42  mag=     5.9985

Cu4O3, as DFT relaxed it:
I41/amd (origin choice 1); a 5.770, b 5.770, c 9.854, α 90.0, β 90.0, γ 90.0
Cu 8d 0.000 0.750 0.625
Cu 8c 0.250 0.000 0.875
O 4b 0.500 0.500 0.000
O 8e 0.500 0.000 0.512
Cu has 2 or 4 O at 1.83–1.97 Å.

The relaxation of Cu4O3 on the coarser k-mesh, printed by the script:
step   energy/eV  volume/Å³  force/(eV/Å)  pressure/GPa  cycles
   1   -128.1572    165.654        0.0616        -1.308      20
   2   -128.1658    163.756          0.01         0.082      12
   3  -128.16617    163.951        0.0009         0.284      14
   4  -128.16441     164.65        0.0095        -0.576      17
   5  -128.16581    164.142        0.0009        -0.254      15
   6  -128.16616    164.048        0.0007         0.006      16

VASP's OSZICAR for Cu4O3, on the final 7×7×7 k-mesh:
       N       E                     dE             d eps       ncg     rms          rms(c)
DAV:   1     0.170160238143E+04    0.17016E+04   -0.70604E+04 12960   0.203E+03
DAV:   2     0.650319354444E+02   -0.16366E+04   -0.15443E+04 14765   0.724E+02
DAV:   3    -0.166999677829E+03   -0.23203E+03   -0.21826E+03 21424   0.301E+02
DAV:   4    -0.181560053986E+03   -0.14560E+02   -0.14100E+02 19552   0.787E+01
DAV:   5    -0.182266090329E+03   -0.70604E+00   -0.70020E+00 21103   0.193E+01
DAV:   6    -0.182301726806E+03   -0.35636E-01   -0.35506E-01 19543   0.409E+00    0.399E+01
DAV:   7    -0.129116812138E+03    0.53185E+02   -0.89201E+01 17948   0.100E+02    0.453E+01
DAV:   8    -0.128539873089E+03    0.57694E+00   -0.11723E+01 20416   0.258E+01    0.320E+01
DAV:   9    -0.128151518196E+03    0.38835E+00   -0.36513E+00 16861   0.202E+01    0.141E+01
DAV:  10    -0.128165650014E+03   -0.14132E-01   -0.11743E+00 20208   0.146E+01    0.814E+00
DAV:  11    -0.128231810678E+03   -0.66161E-01   -0.56027E-01 20207   0.490E+00    0.283E+00
DAV:  12    -0.128163967170E+03    0.67844E-01   -0.21674E-01 17800   0.655E+00    0.119E+00
DAV:  13    -0.128169672690E+03   -0.57055E-02   -0.10540E-01 22949   0.282E+00    0.637E-01
DAV:  14    -0.128167910070E+03    0.17626E-02   -0.10337E-02 19576   0.112E+00    0.369E-01
DAV:  15    -0.128168464477E+03   -0.55441E-03   -0.26487E-03 21423   0.384E-01    0.145E-01
DAV:  16    -0.128168637829E+03   -0.17335E-03   -0.31582E-04 18040   0.122E-01    0.113E-01
DAV:  17    -0.128168694652E+03   -0.56823E-04   -0.65943E-05 15142   0.114E-01    0.298E-02
DAV:  18    -0.128168694764E+03   -0.11187E-06   -0.20212E-05 13752   0.541E-02
   1 F= -.12816869E+03 E0= -.12816529E+03  d E =-.680519E-02  mag=     3.9208

V4Cu2O11, as DFT relaxed it:
C2/m; a 14.523, b 3.455, c 8.742, α 90.0, β 123.3, γ 90.0
V 4i 0.866 0.500 0.565
V 4i 0.646 0.500 0.131
Cu 4i 0.107 0.000 0.711
O 4i 0.001 0.500 0.673
O 4i 0.822 0.500 0.333
O 4i 0.170 0.000 0.971
O 2a 0.000 0.000 0.000
O 4i 0.656 0.000 0.211
O 4i 0.169 0.000 0.419
V has 5 O at 1.61–2.17 Å, not counting any longer bonds; Cu has 5 O at 1.93–2.21 Å.

The relaxation of V4Cu2O11 on the coarser k-mesh, printed by the script:
step   energy/eV  volume/Å³  force/(eV/Å)  pressure/GPa  cycles
   1   -184.5652    186.208        0.7165        -3.002       5
   2   -184.6392    182.543        0.1001         0.081      16
   3  -184.64185    182.977        0.0163         0.258      16
   4  -184.64188    183.286        0.0079         0.112      18

VASP's OSZICAR for V4Cu2O11, on the final 10×5×5 k-mesh:
       N       E                     dE             d eps       ncg     rms          rms(c)
DAV:   1    -0.184643152599E+03   -0.18464E+03   -0.82527E-05 64935   0.174E-01    0.307E-02
DAV:   2    -0.184643144584E+03    0.80146E-05   -0.21100E-06 27160   0.513E-02    0.208E-02
DAV:   3    -0.184643138957E+03    0.56274E-05   -0.15170E-06 20910   0.631E-02    0.891E-03
DAV:   4    -0.184643139167E+03   -0.21047E-06   -0.28460E-06 23495   0.271E-02    0.645E-03
DAV:   5    -0.184643139386E+03   -0.21847E-06   -0.16934E-06 19410   0.253E-02
   1 F= -.18464314E+03 E0= -.18464050E+03  d E =-.528655E-02  mag=    -0.0004

V4CuO11, as DFT relaxed it:
Cm; a 15.013, b 3.516, c 7.099, α 90.0, β 107.0, γ 90.0
V 2a 0.589 0.500 0.140
V 2a 0.529 0.000 0.456
V 2a 0.752 0.000 0.472
V 2a 0.792 0.500 0.116
Cu 2a 0.917 0.500 0.785
O 2a 0.515 0.000 0.678
O 2a 0.920 0.500 0.305
O 2a 0.556 0.500 0.401
O 2a 0.666 0.500 0.999
O 2a 0.680 0.000 0.605
O 2a 0.606 0.000 0.221
O 2a 0.741 0.500 0.381
O 2a 0.860 0.000 0.631
O 2a 0.791 0.000 0.190
O 2a 0.986 0.000 0.980
O 2a 0.828 0.500 0.922
V has 4 or 5 O at 1.62–2.05 Å, not counting any longer bonds; Cu has 4 O at 1.84–2.11 Å.

The relaxation of V4CuO11 on the coarser k-mesh, printed by the script:
step   energy/eV  volume/Å³  force/(eV/Å)  pressure/GPa  cycles
   1  -173.73157    186.139        0.7282        -3.557      28
   2  -173.76894    182.419        0.7542        -2.904      14
   3  -173.80993     178.97        0.2476        -0.269      14
   4  -173.79222    178.396        0.2532         1.019      13
   5  -173.81692    179.565        0.0688         0.047      15
   6  -173.81741    179.127        0.0178         0.059      13

VASP's OSZICAR for V4CuO11, on the final 7×4×3 k-mesh:
       N       E                     dE             d eps       ncg     rms          rms(c)
DAV:   1     0.337452920954E+04    0.33745E+04   -0.62058E+04 16176   0.213E+03
DAV:   2     0.494198103627E+03   -0.28803E+04   -0.27653E+04 20856   0.119E+03
DAV:   3    -0.155393312729E+03   -0.64959E+03   -0.59640E+03 28556   0.623E+02
DAV:   4    -0.269236907950E+03   -0.11384E+03   -0.10755E+03 28752   0.301E+02
DAV:   5    -0.283061555255E+03   -0.13825E+02   -0.13541E+02 29440   0.975E+01
DAV:   6    -0.284686532305E+03   -0.16250E+01   -0.15965E+01 28728   0.342E+01    0.539E+01
DAV:   7    -0.179946583710E+03    0.10474E+03   -0.54404E+01 26512   0.121E+02    0.316E+01
DAV:   8    -0.180182968644E+03   -0.23638E+00   -0.69703E+01 28208   0.117E+02    0.359E+01
DAV:   9    -0.174227910743E+03    0.59551E+01   -0.14734E+01 28202   0.915E+01    0.255E+01
DAV:  10    -0.173822492536E+03    0.40542E+00   -0.23076E+00 28680   0.138E+01    0.219E+01
DAV:  11    -0.180341462638E+03   -0.65190E+01   -0.54763E+00 26952   0.624E+01    0.314E+01
DAV:  12    -0.174120735886E+03    0.62207E+01   -0.50844E+00 28038   0.736E+01    0.135E+01
DAV:  13    -0.173879746958E+03    0.24099E+00   -0.12152E+00 28048   0.811E+00    0.891E+00
DAV:  14    -0.173958857957E+03   -0.79111E-01   -0.12592E-01 28600   0.678E+00    0.678E+00
DAV:  15    -0.173859629077E+03    0.99229E-01   -0.11171E-01 28112   0.634E+00    0.508E+00
DAV:  16    -0.173836182398E+03    0.23447E-01   -0.34894E-02 28256   0.245E+00    0.332E+00
DAV:  17    -0.173824191410E+03    0.11991E-01   -0.10117E-02 28696   0.147E+00    0.260E+00
DAV:  18    -0.173816251429E+03    0.79400E-02   -0.17735E-02 28208   0.205E+00    0.107E+00
DAV:  19    -0.173815976284E+03    0.27515E-03   -0.28306E-03 29584   0.578E-01    0.775E-01
DAV:  20    -0.173815703204E+03    0.27308E-03   -0.62044E-04 28208   0.484E-01    0.422E-01
DAV:  21    -0.173815693271E+03    0.99331E-05   -0.33050E-04 28248   0.209E-01    0.156E-01
DAV:  22    -0.173815647121E+03    0.46150E-04   -0.87928E-05 23000   0.157E-01    0.712E-02
DAV:  23    -0.173815622445E+03    0.24676E-04   -0.32399E-05 19336   0.725E-02    0.359E-02
DAV:  24    -0.173815615596E+03    0.68494E-05   -0.81908E-06 11504   0.647E-02    0.188E-02
DAV:  25    -0.173815614460E+03    0.11355E-05   -0.21396E-05 14112   0.514E-02
   1 F= -.17381561E+03 E0= -.17381561E+03  d E =-.370234E-20  mag=     1.0000

V4Cu3O12, as DFT relaxed it:
Im-3; a 7.157, b 7.157, c 7.157, α 90.0, β 90.0, γ 90.0
V 8c 0.250 0.250 0.250
Cu 6b 0.000 0.000 0.500
O 24g 0.805 0.313 0.500
V has 6 O at 1.89 Å; Cu has 4 O at 1.93 Å.

The relaxation of V4Cu3O12 on the coarser k-mesh, printed by the script:
step   energy/eV  volume/Å³  force/(eV/Å)  pressure/GPa  cycles
   1  -202.52254    184.802        0.0828        -1.936      34
   2  -202.53448    183.375        0.0238         0.041      16
   3  -202.53469    183.376        0.0018         0.055      18
   4  -202.53755    183.376        0.0032        -0.087      33
   5  -202.53752    183.317        0.0016         0.091      20

VASP's OSZICAR for V4Cu3O12, on the final 7×7×7 k-mesh:
       N       E                     dE             d eps       ncg     rms          rms(c)
DAV:   1     0.403374883785E+04    0.40337E+04   -0.77003E+04 10640   0.225E+03
DAV:   2     0.560030488432E+03   -0.34737E+04   -0.33458E+04 13536   0.117E+03
DAV:   3    -0.182927641832E+03   -0.74296E+03   -0.68329E+03 18896   0.580E+02
DAV:   4    -0.308199325843E+03   -0.12527E+03   -0.11717E+03 19616   0.287E+02
DAV:   5    -0.324388535912E+03   -0.16189E+02   -0.15698E+02 19776   0.981E+01
DAV:   6    -0.326514878498E+03   -0.21263E+01   -0.20694E+01 19584   0.391E+01    0.555E+01
DAV:   7    -0.209466522544E+03    0.11705E+03   -0.60913E+01 17984   0.105E+02    0.340E+01
DAV:   8    -0.225860706152E+03   -0.16394E+02   -0.13066E+02 18880   0.120E+02    0.705E+01
DAV:   9    -0.208727591886E+03    0.17133E+02   -0.20400E+01 18225   0.761E+01    0.377E+01
DAV:  10    -0.203107506463E+03    0.56201E+01   -0.92782E+00 18920   0.555E+01    0.238E+01
DAV:  11    -0.206715026820E+03   -0.36075E+01   -0.28337E+00 18328   0.382E+01    0.261E+01
DAV:  12    -0.203187503165E+03    0.35275E+01   -0.73811E+00 17976   0.780E+01    0.130E+01
DAV:  13    -0.203423072661E+03   -0.23557E+00   -0.22390E+00 18672   0.992E+00    0.119E+01
DAV:  14    -0.202526388056E+03    0.89668E+00   -0.60128E-01 18528   0.156E+01    0.556E+00
DAV:  15    -0.202612929456E+03   -0.86541E-01   -0.26095E-01 16488   0.726E+00    0.579E+00
DAV:  16    -0.202460204826E+03    0.15272E+00   -0.29133E-01 18720   0.785E+00    0.328E+00
DAV:  17    -0.202479770684E+03   -0.19566E-01   -0.49460E-02 18720   0.261E+00    0.315E+00
DAV:  18    -0.202513909670E+03   -0.34139E-01   -0.26175E-02 18640   0.237E+00    0.313E+00
DAV:  19    -0.202554156836E+03   -0.40247E-01   -0.34916E-02 18008   0.206E+00    0.307E+00
DAV:  20    -0.202593582596E+03   -0.39426E-01   -0.37926E-02 18616   0.235E+00    0.325E+00
DAV:  21    -0.202556339292E+03    0.37243E-01   -0.28521E-02 18272   0.356E+00    0.297E+00
DAV:  22    -0.202553357645E+03    0.29816E-02   -0.11462E-02 19448   0.132E+00    0.289E+00
DAV:  23    -0.202552187791E+03    0.11699E-02   -0.33367E-03 17576   0.759E-01    0.267E+00
DAV:  24    -0.202553445469E+03   -0.12577E-02   -0.16899E-03 18672   0.453E-01    0.259E+00
DAV:  25    -0.202552277032E+03    0.11684E-02   -0.57814E-04 18736   0.300E-01    0.240E+00
DAV:  26    -0.202551083615E+03    0.11934E-02   -0.20478E-03 17272   0.483E-01    0.200E+00
DAV:  27    -0.202550381526E+03    0.70209E-03   -0.69572E-04 18336   0.265E-01    0.182E+00
DAV:  28    -0.202550322594E+03    0.58932E-04   -0.81010E-05 14656   0.956E-02    0.180E+00
DAV:  29    -0.202550286044E+03    0.36550E-04   -0.59794E-06  7256   0.571E-02    0.176E+00
DAV:  30    -0.202549867586E+03    0.41846E-03   -0.13114E-04 16928   0.112E-01    0.163E+00
DAV:  31    -0.202549543061E+03    0.32453E-03   -0.12851E-04 17424   0.102E-01    0.149E+00
DAV:  32    -0.202549050708E+03    0.49235E-03   -0.35168E-04 18144   0.166E-01    0.116E+00
DAV:  33    -0.202548174051E+03    0.87666E-03   -0.16933E-03 18224   0.359E-01    0.516E-01
DAV:  34    -0.202548049690E+03    0.12436E-03   -0.53125E-04 17592   0.176E-01    0.324E-01
DAV:  35    -0.202548041717E+03    0.79730E-05   -0.27251E-05 10320   0.835E-02    0.286E-01
DAV:  36    -0.202547916723E+03    0.12499E-03   -0.14340E-04 17168   0.102E-01    0.205E-01
DAV:  37    -0.202547880478E+03    0.36245E-04   -0.28733E-05  9976   0.571E-02    0.157E-01
DAV:  38    -0.202547876594E+03    0.38844E-05   -0.61150E-06  6072   0.467E-02
   1 F= -.20254788E+03 E0= -.20253759E+03  d E =-.205742E-01  mag=     1.0004

Cu, as DFT relaxed it:
Fm-3m; a 3.561, b 3.561, c 3.561, α 90.0, β 90.0, γ 90.0
Cu 4a 0.000 0.000 0.000
Cu has 12 neighbours at 2.52 Å.

The relaxation of Cu on the coarser k-mesh, printed by the script:
step  energy/eV  volume/Å³  force/(eV/Å)  pressure/GPa  cycles
   1  -10.55191     11.454             0         -2.73       8
   2  -10.55364     11.261             0        -0.175      11
   3  -10.54622     11.261             0         0.394       8
   4  -10.54627     11.286             0        -0.132      12

VASP's OSZICAR for Cu, on the final 16×16×16 k-mesh:
       N       E                     dE             d eps       ncg     rms          rms(c)
DAV:   1    -0.106254197236E+02   -0.10625E+02   -0.66553E-01  6004   0.853E+00    0.321E+00
DAV:   2    -0.105714292750E+02    0.53990E-01   -0.10028E+00  7188   0.109E+01    0.164E+00
DAV:   3    -0.105464855566E+02    0.24944E-01   -0.16833E-01  7212   0.416E+00    0.105E-01
DAV:   4    -0.105470247595E+02   -0.53920E-03   -0.15922E-03  7096   0.243E-01    0.528E-02
DAV:   5    -0.105470384967E+02   -0.13737E-04   -0.20643E-05  6568   0.570E-02    0.272E-02
DAV:   6    -0.105470282633E+02    0.10233E-04   -0.45987E-05  7140   0.574E-02    0.409E-03
DAV:   7    -0.105470285836E+02   -0.32034E-06   -0.86346E-07  6912   0.887E-03    0.235E-03
DAV:   8    -0.105470286422E+02   -0.58547E-07   -0.22245E-08  4144   0.131E-03
   1 F= -.10547029E+02 E0= -.10546275E+02  d E =-.150813E-02

CuO, as DFT relaxed it:
Cccm; a 4.045, b 4.083, c 5.155, α 90.0, β 90.0, γ 90.0
Cu 4f 0.250 0.250 0.500
O 4b 0.000 0.500 0.250
Cu has 4 O at 1.93 Å.

The relaxation of CuO on the coarser k-mesh, printed by the script:
step  energy/eV  volume/Å³  force/(eV/Å)  pressure/GPa  cycles
   1  -35.72507     42.708        0.0032        -0.811      20
   2  -35.72761     42.597        0.0121        -0.103      15
   3  -35.72791     42.566        0.0036         0.072      13

VASP's OSZICAR for CuO, on the final 12×12×7 k-mesh:
       N       E                     dE             d eps       ncg     rms          rms(c)
DAV:   1     0.422737762470E+03    0.42274E+03   -0.19481E+04 33240   0.151E+03
DAV:   2    -0.109188368753E+02   -0.43366E+03   -0.38674E+03 36770   0.560E+02
DAV:   3    -0.508104303469E+02   -0.39892E+02   -0.38203E+02 43200   0.194E+02
DAV:   4    -0.520172011210E+02   -0.12068E+01   -0.12021E+01 43554   0.427E+01
DAV:   5    -0.520641734504E+02   -0.46972E-01   -0.46965E-01 45128   0.795E+00
DAV:   6    -0.520655726393E+02   -0.13992E-02   -0.13992E-02 45998   0.114E+00    0.223E+01
DAV:   7    -0.359805059293E+02    0.16085E+02   -0.17388E+01 43096   0.758E+01    0.254E+01
DAV:   8    -0.358633722413E+02    0.11713E+00   -0.20263E+00 48896   0.146E+01    0.187E+01
DAV:   9    -0.357281807669E+02    0.13519E+00   -0.65924E-01 47920   0.111E+01    0.813E+00
DAV:  10    -0.357614099644E+02   -0.33229E-01   -0.23892E-01 58122   0.746E+00    0.238E+00
DAV:  11    -0.357389426598E+02    0.22467E-01   -0.41312E-02 48594   0.328E+00    0.125E+00
DAV:  12    -0.357272538450E+02    0.11689E-01   -0.33528E-02 59378   0.311E+00    0.409E-01
DAV:  13    -0.357279511374E+02   -0.69729E-03   -0.56563E-03 38356   0.891E-01    0.232E-01
DAV:  14    -0.357281823911E+02   -0.23125E-03   -0.35498E-04 53978   0.405E-01    0.112E-01
DAV:  15    -0.357282757051E+02   -0.93314E-04   -0.18560E-04 44656   0.129E-01    0.596E-02
DAV:  16    -0.357282919475E+02   -0.16242E-04   -0.35141E-05 43880   0.178E-01    0.185E-02
DAV:  17    -0.357282958136E+02   -0.38661E-05   -0.56243E-06 38424   0.482E-02    0.666E-03
DAV:  18    -0.357282968756E+02   -0.10619E-05   -0.16322E-06 23602   0.156E-02
   1 F= -.35728297E+02 E0= -.35726677E+02  d E =-.323939E-02  mag=     1.8758

Cu2O, as DFT relaxed it:
Pn-3m (origin choice 1); a 4.235, b 4.235, c 4.235, α 90.0, β 90.0, γ 90.0
Cu 4c 0.250 0.250 0.750
O 2a 0.500 0.500 0.500
Cu has 2 O at 1.83 Å.

The relaxation of Cu2O on the coarser k-mesh, printed by the script:
step  energy/eV  volume/Å³  force/(eV/Å)  pressure/GPa  cycles
   1  -56.64643      76.29             0        -0.741      10
   2  -56.64732     75.835             0         0.215      14
   3  -56.64708     75.937             0         -0.15      14

VASP's OSZICAR for Cu2O, on the final 6×6×6 k-mesh:
       N       E                     dE             d eps       ncg     rms          rms(c)
DAV:   1    -0.567648506092E+02   -0.56765E+02   -0.11329E+00  2112   0.102E+01    0.436E+00
DAV:   2    -0.566947140267E+02    0.70137E-01   -0.99905E-01  2544   0.120E+01    0.218E+00
DAV:   3    -0.566586656705E+02    0.36048E-01   -0.18440E-01  2448   0.639E+00    0.559E-01
DAV:   4    -0.566584491670E+02    0.21650E-03   -0.94149E-03  2768   0.111E+00    0.275E-01
DAV:   5    -0.566588590326E+02   -0.40987E-03   -0.18225E-03  2912   0.482E-01    0.116E-01
DAV:   6    -0.566586872778E+02    0.17175E-03   -0.25945E-04  3056   0.204E-01    0.390E-02
DAV:   7    -0.566586913554E+02   -0.40776E-05   -0.12504E-04  3216   0.101E-01    0.256E-02
DAV:   8    -0.566586851844E+02    0.61710E-05   -0.14138E-05  2944   0.515E-02    0.606E-03
DAV:   9    -0.566586845620E+02    0.62239E-06   -0.24616E-06  2048   0.101E-02
   1 F= -.56658685E+02 E0= -.56658685E+02  d E =-.101000E-28

VCuO3, as DFT relaxed it:
R-3; a 4.917, b 4.917, c 13.963, α 90.0, β 90.0, γ 120.0
V 6c 0.333 0.667 0.312
Cu 6c 0.667 0.333 0.192
O 18f 0.675 0.703 0.257
V has 6 O at 1.77–2.06 Å; Cu has 6 O at 2.01–2.22 Å; V–V contacts of 2.90 Å.

The relaxation of VCuO3 on the coarser k-mesh, printed by the script:
step   energy/eV  volume/Å³  force/(eV/Å)  pressure/GPa  cycles
   1  -107.03174     98.721        0.2336        -3.342      34
   2  -107.04984     97.243        0.0445         0.343      15
   3   -107.0505     97.408        0.0096         0.233      17
   4   -107.0505     97.554        0.0047        -0.466      19
   5  -107.05065     97.449        0.0054         0.104      19

VASP's OSZICAR for VCuO3, on the final 6×6×5 k-mesh:
       N       E                     dE             d eps       ncg     rms          rms(c)
DAV:   1    -0.111064871111E+03   -0.11106E+03   -0.14503E+01 16124   0.775E+01    0.185E+01
DAV:   2    -0.143952938233E+03   -0.32888E+02   -0.13877E+02 16236   0.158E+02    0.916E+01
DAV:   3    -0.108194444098E+03    0.35758E+02   -0.72931E+01 17180   0.160E+02    0.970E+00
DAV:   4    -0.108484557868E+03   -0.29011E+00   -0.29331E+00 16651   0.225E+01    0.891E+00
DAV:   5    -0.107617021575E+03    0.86754E+00   -0.64977E-01 17044   0.154E+01    0.599E+00
DAV:   6    -0.107383907951E+03    0.23311E+00   -0.25763E-01 17868   0.635E+00    0.467E+00
DAV:   7    -0.107339706602E+03    0.44201E-01   -0.27067E-02 15980   0.190E+00    0.438E+00
DAV:   8    -0.107157241390E+03    0.18247E+00   -0.11662E-01 17347   0.536E+00    0.290E+00
DAV:   9    -0.107047861875E+03    0.10938E+00   -0.36302E-01 17380   0.808E+00    0.849E-01
DAV:  10    -0.107093078957E+03   -0.45217E-01   -0.18791E-01 17628   0.528E+00    0.183E+00
DAV:  11    -0.107049665236E+03    0.43414E-01   -0.14058E-01 16908   0.534E+00    0.351E-01
DAV:  12    -0.107053664154E+03   -0.39989E-02   -0.19836E-02 17332   0.110E+00    0.624E-01
DAV:  13    -0.107051064394E+03    0.25998E-02   -0.22029E-02 16180   0.189E+00    0.211E-01
DAV:  14    -0.107050736399E+03    0.32799E-03   -0.31087E-03 16420   0.618E-01    0.831E-02
DAV:  15    -0.107050731036E+03    0.53634E-05   -0.42174E-04 13796   0.258E-01    0.741E-02
DAV:  16    -0.107050739582E+03   -0.85459E-05   -0.75136E-05 16108   0.849E-02    0.852E-02
DAV:  17    -0.107050697429E+03    0.42152E-04   -0.33646E-05  9244   0.814E-02    0.515E-02
DAV:  18    -0.107050686928E+03    0.10501E-04   -0.60855E-06  6404   0.450E-02    0.440E-02
DAV:  19    -0.107050675529E+03    0.11399E-04   -0.33668E-05 10964   0.726E-02    0.199E-02
DAV:  20    -0.107050672159E+03    0.33699E-05   -0.17276E-05  8948   0.488E-02    0.626E-03
DAV:  21    -0.107050672269E+03   -0.11006E-06   -0.16305E-06  5220   0.269E-02
   1 F= -.10705067E+03 E0= -.10705067E+03  d E =-.221611E-48

V2CuO6, as DFT relaxed it:
P-1; a 3.524, b 4.834, c 6.421, α 69.1, β 87.3, γ 70.6
V 2i 0.175 0.620 0.153
Cu 1b 0.000 0.000 0.500
O 2i 0.022 0.946 0.221
O 2i 0.287 0.313 0.391
O 2i 0.313 0.385 0.932
V has 5 O at 1.66–2.07 Å, not counting any longer bonds; Cu has 4 O at 1.89–2.00 Å.

The relaxation of V2CuO6 on the coarser k-mesh, printed by the script:
step  energy/eV  volume/Å³  force/(eV/Å)  pressure/GPa  cycles
   1  -96.23703     98.039        0.5163         -3.35      21
   2  -96.24188     96.075        0.4437        -2.042      13
   3  -96.25669     96.201        0.0913         0.112      13
   4  -96.25784     96.063        0.0106         0.235      13

VASP's OSZICAR for V2CuO6, on the final 7×6×4 k-mesh:
       N       E                     dE             d eps       ncg     rms          rms(c)
DAV:   1     0.164487283108E+04    0.16449E+04   -0.37991E+04 19328   0.204E+03
DAV:   2     0.156459469084E+03   -0.14884E+04   -0.14217E+04 25153   0.108E+03
DAV:   3    -0.127352325073E+03   -0.28381E+03   -0.26602E+03 32605   0.464E+02
DAV:   4    -0.154371679089E+03   -0.27019E+02   -0.26307E+02 34632   0.176E+02
DAV:   5    -0.155434779582E+03   -0.10631E+01   -0.10390E+01 33344   0.305E+01
DAV:   6    -0.155494189985E+03   -0.59410E-01   -0.58437E-01 34288   0.798E+00    0.396E+01
DAV:   7    -0.994634270255E+02    0.56031E+02   -0.33017E+01 31976   0.112E+02    0.251E+01
DAV:   8    -0.981818491547E+02    0.12816E+01   -0.26298E+01 33712   0.947E+01    0.222E+01
DAV:   9    -0.965200915117E+02    0.16618E+01   -0.81942E+00 33640   0.788E+01    0.187E+01
DAV:  10    -0.965223332689E+02   -0.22418E-02   -0.10749E+00 34224   0.128E+01    0.127E+01
DAV:  11    -0.963903068087E+02    0.13203E+00   -0.17617E+00 32720   0.313E+01    0.590E+00
DAV:  12    -0.962586845828E+02    0.13162E+00   -0.57881E-01 33008   0.199E+01    0.243E+00
DAV:  13    -0.962581269395E+02    0.55764E-03   -0.44750E-02 33488   0.400E+00    0.206E+00
DAV:  14    -0.962634255373E+02   -0.52986E-02   -0.15364E-02 34944   0.228E+00    0.135E+00
DAV:  15    -0.962621384412E+02    0.12871E-02   -0.14719E-02 33480   0.138E+00    0.655E-01
DAV:  16    -0.962573206766E+02    0.48178E-02   -0.56108E-03 32832   0.190E+00    0.253E-01
DAV:  17    -0.962569855577E+02    0.33512E-03   -0.31629E-03 33520   0.109E+00    0.124E-01
DAV:  18    -0.962569210172E+02    0.64541E-04   -0.19735E-04 31904   0.219E-01    0.505E-02
DAV:  19    -0.962569025931E+02    0.18424E-04   -0.97157E-05 32584   0.183E-01    0.232E-02
DAV:  20    -0.962569051024E+02   -0.25092E-05   -0.92263E-06 13096   0.615E-02
   1 F= -.96256905E+02 E0= -.96256905E+02  d E =-.816851E-54  mag=     0.9998
